# Phonons of S87 in DFT: Se4Si3Cl4

Calculated with VASP (r²SCAN+rVV10) and phonopy.

## The displacements

| Run | Atom | Displacement (Å) | Energy above the undisplaced cell (meV) | Restoring force over displacement (eV/Å²) | Electronic steps |
| --- | --- | --- | --- | --- | --- |
| 1 | Si 1 | −0.0141 0.0000 −0.0142 | 4.16 | 20.774 | 9 |
| 2 | Si 1 | 0.0000 −0.0200 0.0000 | 3.82 | 19.044 | 9 |
| 3 | Si 5 | −0.0141 0.0000 −0.0142 | 3.68 | 18.594 | 9 |
| 4 | Si 5 | 0.0000 −0.0200 0.0000 | 4.58 | 22.806 | 9 |
| 5 | Si 9 | −0.0141 0.0000 −0.0142 | 3.12 | 15.776 | 9 |
| 6 | Si 9 | 0.0000 −0.0200 0.0000 | 3.41 | 16.987 | 9 |
| 7 | Cl 13 | −0.0200 0.0000 0.0000 | 1.01 | 7.246 | 9 |
| 8 | Cl 13 | 0.0000 0.0000 −0.0200 | 1.24 | 7.574 | 9 |
| 9 | Cl 13 | 0.0000 −0.0200 0.0000 | 1.67 | 6.199 | 9 |
| 10 | Cl 21 | −0.0200 0.0000 0.0000 | 1.65 | 6.286 | 9 |
| 11 | Cl 21 | 0.0000 0.0000 −0.0200 | 1.94 | 7.184 | 9 |
| 12 | Cl 21 | 0.0000 −0.0200 0.0000 | 1.34 | 8.147 | 9 |
| 13 | Se 29 | −0.0200 0.0000 0.0000 | 2.94 | 8.947 | 9 |
| 14 | Se 29 | 0.0000 0.0000 −0.0200 | 2.07 | 10.374 | 9 |
| 15 | Se 29 | 0.0000 −0.0200 0.0000 | 3.23 | 10.729 | 9 |
| 16 | Se 37 | −0.0200 0.0000 0.0000 | 1.62 | 8.390 | 9 |
| 17 | Se 37 | 0.0000 0.0000 −0.0200 | 1.18 | 7.773 | 9 |
| 18 | Se 37 | 0.0000 −0.0200 0.0000 | 2.00 | 12.710 | 9 |
| 19 | Si 1 | 0.0141 0.0000 0.0142 | 4.10 | 20.397 | 9 |
| 20 | Si 5 | 0.0141 0.0000 0.0142 | 3.83 | 18.802 | 9 |
| 21 | Si 9 | 0.0141 0.0000 0.0142 | 3.22 | 15.764 | 9 |
| 22 | Cl 13 | 0.0200 0.0000 0.0000 | 1.88 | 7.066 | 9 |
| 23 | Cl 13 | 0.0000 0.0000 0.0200 | 1.78 | 7.376 | 9 |
| 24 | Cl 13 | 0.0000 0.0200 0.0000 | 0.86 | 6.345 | 9 |
| 25 | Cl 21 | 0.0200 0.0000 0.0000 | 0.91 | 6.359 | 9 |
| 26 | Cl 21 | 0.0000 0.0000 0.0200 | 1.00 | 7.383 | 9 |
| 27 | Cl 21 | 0.0000 0.0200 0.0000 | 1.89 | 7.849 | 9 |
| 28 | Se 29 | 0.0200 0.0000 0.0000 | 0.68 | 9.015 | 9 |
| 29 | Se 29 | 0.0000 0.0000 0.0200 | 2.11 | 10.386 | 9 |
| 30 | Se 29 | 0.0000 0.0200 0.0000 | 1.13 | 10.938 | 9 |
| 31 | Se 37 | 0.0200 0.0000 0.0000 | 1.76 | 8.375 | 9 |
| 32 | Se 37 | 0.0000 0.0000 0.0200 | 1.95 | 7.772 | 9 |
| 33 | Se 37 | 0.0000 0.0200 0.0000 | 3.05 | 12.410 | 9 |
| 34 | Si 1 | 0.0000 0.0200 0.0000 | 3.82 | 19.044 | 9 |
| 35 | Si 5 | 0.0000 0.0200 0.0000 | 4.58 | 22.806 | 9 |
| 36 | Si 9 | 0.0000 0.0200 0.0000 | 3.41 | 16.987 | 9 |

## The run that the report quotes

```
DAV:   3    -0.463485039002E+03   -0.59558E-02   -0.24667E-01   392   0.921E-01    0.497E-01
DAV:   4    -0.463476369872E+03    0.86691E-02   -0.40896E-02   376   0.450E-01    0.207E-01
DAV:   5    -0.463476675136E+03   -0.30526E-03   -0.44822E-03   408   0.123E-01    0.117E-01
DAV:   6    -0.463476669767E+03    0.53690E-05   -0.26688E-04   392   0.397E-02    0.475E-02
DAV:   7    -0.463476673932E+03   -0.41649E-05   -0.53436E-05   432   0.174E-02    0.132E-02
DAV:   8    -0.463476676081E+03   -0.21492E-05   -0.48200E-06   320   0.610E-03    0.550E-03
DAV:   9    -0.463476676047E+03    0.34412E-07   -0.22461E-06   248   0.342E-03
   1 F= -.46347668E+03 E0= -.46347668E+03  d E =-.288198E-20
```

```
  FREE ENERGIE OF THE ION-ELECTRON SYSTEM (eV)
  ---------------------------------------------------
  free  energy   TOTEN  =      -463.47667605 eV

  energy  without entropy=     -463.47667605  energy(sigma->0) =     -463.47667605
 POSITION                                       TOTAL-FORCE (eV/Angst)
 -----------------------------------------------------------------------------------
      0.00000     -5.40181     -1.37670         0.000774     -0.006071      0.008082
     -5.21479     -5.40181     -1.37670         0.000733     -0.006018     -0.007520
     -2.60739      0.00000     -9.11443        -0.005020      0.005144     -0.000425
     -7.82218      0.00000     -9.11443        -0.000640      0.001250     -0.000377
     -2.60739     -5.38181     -6.56888        -0.057993     -0.456124     -0.008256
     -7.82218     -5.40181     -6.56888        -0.004142     -0.001298     -0.004338
      0.00000      0.00000     -3.92224        -0.002350      0.005443      0.002599
     -5.21479      0.00000     -3.92224        -0.002370      0.005484      0.006017
      0.00000     -5.40181     -9.01064        -0.013733     -0.034164      0.009109
     -5.21479     -5.40181     -9.01064        -0.013750     -0.034208     -0.016285
     -2.60739      0.00000     -1.48049        -0.001550      0.001248      0.003486
     -7.82218      0.00000     -1.48049        -0.000346      0.001290      0.003486
     -1.42051     -1.11888     -7.87961        -0.020137      0.018671     -0.012407
     -6.63530     -1.11888     -7.87961        -0.022002      0.020426     -0.013662
     -3.79428     -9.68475     -7.87961         0.024971     -0.022849     -0.015871
     -9.00907     -9.68475     -7.87961         0.023075     -0.021099     -0.014621
     -4.02790     -4.28294     -2.61151        -0.022433     -0.019107      0.016453
     -9.24269     -4.28294     -2.61151        -0.020237     -0.017686      0.010894
     -1.18689     -6.52069     -2.61151         0.020995      0.022510      0.012301
     -6.40167     -6.52069     -2.61151         0.023206      0.023917      0.017840
     -1.04918     -9.51256     -5.09939         0.019654     -0.016686      0.026313
     -6.26397     -9.51256     -5.09939         0.019491     -0.017036      0.025172
     -4.16560     -1.29107     -5.09939        -0.017044      0.013187      0.021754
     -9.38039     -1.29107     -5.09939        -0.017216      0.012879      0.022938
     -3.65658     -6.69288     -5.39173         0.102733      0.142867     -0.120583
     -8.87137     -6.69288     -5.39173         0.020689      0.015814     -0.024368
     -1.55821     -4.11075     -5.39173         0.071210      0.118532      0.079722
     -6.77300     -4.11075     -5.39173        -0.017540     -0.014027     -0.024099
     -3.77407     -1.32898     -0.03934         0.056208      0.052265     -0.001004
     -8.98886     -1.32898     -0.03934         0.056422      0.051871     -0.001165
     -1.44072     -9.47465     -0.03934        -0.056604     -0.052800     -0.001080
     -6.65551     -9.47465     -0.03934        -0.056374     -0.053198     -0.000943
     -1.16667     -4.07284    -10.45178         0.057443     -0.047636     -0.004823
     -6.38146     -4.07284    -10.45178         0.059612     -0.048599      0.010303
     -4.04811     -6.73079    -10.45178        -0.055158      0.057547      0.007029
     -9.26290     -6.73079    -10.45178        -0.053031      0.056578     -0.008219
     -3.90604     -9.38748     -2.72099        -0.002706     -0.027481     -0.020028
     -9.12083     -9.38748     -2.72099        -0.003796     -0.027679     -0.019114
     -1.30874     -1.41615     -2.72099         0.004846      0.025830     -0.018561
     -6.52353     -1.41615     -2.72099         0.003771      0.025638     -0.019471
     -1.29865     -6.81796     -7.77013        -0.056331      0.141416      0.065747
     -6.51344     -6.81796     -7.77013         0.001268      0.033083      0.018160
     -3.91614     -3.98566     -7.77013        -0.053122      0.091199     -0.030755
     -9.13093     -3.98566     -7.77013         0.008526     -0.020325      0.020570
 -----------------------------------------------------------------------------------
    total drift:                               -0.000049     -0.000145      0.001757
```

## Frequencies at the wave vectors that the supercell holds, in THz

(0.500, 0.000, 0.000): 1.02 1.02 1.25 1.25 1.45 1.45 1.58 1.58 1.79 1.79 1.98 1.98 2.11 2.11 2.25 2.25 2.36 2.36 2.64 2.64 3.07 3.07 3.15 3.15 3.40 3.40 3.68 3.68 4.39 4.39 4.69 4.69 4.85 4.85 5.05 5.05 5.32 5.32 5.57 5.57 6.20 6.20 7.07 7.07 8.56 8.56 9.01 9.01 11.05 11.05 12.19 12.19 12.75 12.75 13.97 13.97 14.88 14.88 15.81 15.81 16.36 16.36 16.78 16.78 17.49 17.49
